# Excerpts of the DFT runs: Cs6KTlZn6Au4Cl24

Calculated with VASP (r²SCAN+rVV10).

The nominal charges in Cs6KTlZn6Au4Cl24 are Cs +1, K +1, Tl +1, Zn +2, Au +1 and Cl -1.

VASP, the last line of OSZICAR for every state that had DFT:
polymorph F1, state F1-1, 42 atoms: 1 F= -.66837344E+03 E0= -.66837344E+03  d E =-.620968E-64
    E0 / atoms = -668.37344 / 42 = -15.91365 eV
polymorph F2, state F2-1, 42 atoms: 1 F= -.66826558E+03 E0= -.66826558E+03  d E =-.148036E-11
    E0 / atoms = -668.26558 / 42 = -15.91109 eV
polymorph S25, state S25, 42 atoms: 1 F= -.66826447E+03 E0= -.66826447E+03  d E =-.345209-120
    E0 / atoms = -668.26447 / 42 = -15.91106 eV
polymorph S15, state S15, 42 atoms: 1 F= -.66826358E+03 E0= -.66826358E+03  d E =-.227914E-15
    E0 / atoms = -668.26358 / 42 = -15.91104 eV
polymorph S7, state S7, 42 atoms: 1 F= -.66826074E+03 E0= -.66826074E+03  d E =-.123406E-74
    E0 / atoms = -668.26074 / 42 = -15.91097 eV
polymorph S17, state S17, 42 atoms: 1 F= -.66825369E+03 E0= -.66825369E+03  d E =-.119550-115
    E0 / atoms = -668.25369 / 42 = -15.91080 eV
polymorph S8, state S8, 42 atoms: 1 F= -.66823892E+03 E0= -.66823892E+03  d E =-.246753E-91
    E0 / atoms = -668.23892 / 42 = -15.91045 eV
polymorph F1, state F1-2, 42 atoms: 1 F= -.66823796E+03 E0= -.66823796E+03  d E =-.649016E-73
    E0 / atoms = -668.23796 / 42 = -15.91043 eV
polymorph F3, state S3, 42 atoms: 1 F= -.66823135E+03 E0= -.66823135E+03  d E =-.961770E-94
    E0 / atoms = -668.23135 / 42 = -15.91027 eV
polymorph F2, state F2-2, 42 atoms: 1 F= -.66819600E+03 E0= -.66819600E+03  d E =-.301577-103
    E0 / atoms = -668.19600 / 42 = -15.90943 eV
polymorph S18, state S18, 42 atoms: 1 F= -.66817187E+03 E0= -.66817187E+03  d E =-.606751E-77
    E0 / atoms = -668.17187 / 42 = -15.90885 eV
polymorph F3, state F3-2, 42 atoms: 1 F= -.66816587E+03 E0= -.66816587E+03  d E =-.214447E-88
    E0 / atoms = -668.16587 / 42 = -15.90871 eV
polymorph S129, state S129, 42 atoms: 1 F= -.66805693E+03 E0= -.66805693E+03  d E =-.225224E-42
    E0 / atoms = -668.05693 / 42 = -15.90612 eV
polymorph S56, state S56, 42 atoms: 1 F= -.66798695E+03 E0= -.66798695E+03  d E =-.124729-125
    E0 / atoms = -667.98695 / 42 = -15.90445 eV
polymorph S350, state S350, 42 atoms: 1 F= -.66792286E+03 E0= -.66792286E+03  d E =-.204815E-55
    E0 / atoms = -667.92286 / 42 = -15.90293 eV
polymorph S153, state S153, 42 atoms: 1 F= -.66791215E+03 E0= -.66791215E+03  d E =-.985810-103
    E0 / atoms = -667.91215 / 42 = -15.90267 eV
polymorph F1, state F1-SQS, 42 atoms: 1 F= -.66780207E+03 E0= -.66780207E+03  d E =-.121863-116
    E0 / atoms = -667.80207 / 42 = -15.90005 eV
polymorph S982, state S982, 42 atoms: 1 F= -.66771395E+03 E0= -.66771395E+03  d E =-.152787E-84
    E0 / atoms = -667.71395 / 42 = -15.89795 eV
The same for the competing phases that are in no reaction up to 1200 K:
ClK (a lone molecule), 2 atoms: 1 F= -.16180324E+02 E0= -.16180324E+02  d E =-.297900E-32
    E0 / atoms = -16.18032 / 2 = -8.09016 eV
ClCs (a lone molecule), 2 atoms: 1 F= -.34589168E+02 E0= -.34589168E+02  d E =-.115688E-23
    E0 / atoms = -34.58917 / 2 = -17.29458 eV

VASP's OSZICAR for state F1-1:
       N       E                     dE             d eps       ncg     rms          rms(c)
DAV:   1    -0.668389962719E+03   -0.66839E+03   -0.90430E+00  8985   0.117E+01    0.865E+00
DAV:   2    -0.668379993331E+03    0.99694E-02   -0.68645E-01 10515   0.910E+00    0.569E+00
DAV:   3    -0.668372849045E+03    0.71443E-02   -0.14273E-01 11055   0.386E+00    0.994E-01
DAV:   4    -0.668375259890E+03   -0.24108E-02   -0.66553E-02 10725   0.240E+00    0.571E-01
DAV:   5    -0.668373423990E+03    0.18359E-02   -0.87784E-03 10755   0.664E-01    0.374E-01
DAV:   6    -0.668373508843E+03   -0.84853E-04   -0.32821E-03 10185   0.253E-01    0.195E-01
DAV:   7    -0.668373480466E+03    0.28377E-04   -0.48516E-04 10935   0.156E-01    0.521E-02
DAV:   8    -0.668373482225E+03   -0.17585E-05   -0.19333E-04 10575   0.751E-02    0.429E-02
DAV:   9    -0.668373465080E+03    0.17145E-04   -0.79216E-06  5550   0.361E-02    0.264E-02
DAV:  10    -0.668373442632E+03    0.22448E-04   -0.11153E-05  5865   0.398E-02    0.924E-03
DAV:  11    -0.668373443255E+03   -0.62327E-06   -0.61118E-05  6660   0.323E-02
   1 F= -.66837344E+03 E0= -.66837344E+03  d E =-.481678E-29

VASP's OUTCAR for state F1-1, positions and forces, with the atoms in the order Cl Cl Cl Cl Cl Cl Cl Cl Cl Cl Cl Cl Cl Cl Cl Cl Cl Cl Cl Cl Cl Cl Cl Cl K Zn Zn Zn Zn Zn Zn Cs Cs Cs Cs Cs Cs Au Au Au Au Tl:
 POSITION                                       TOTAL-FORCE (eV/Angst)
 -----------------------------------------------------------------------------------
      9.21549      7.89610     10.04718        -0.000978      0.003849      0.012677
      3.74149      7.79063      6.13796        -0.000993      0.000336     -0.001331
      3.64381      8.32516      9.84969        -0.000687      0.007287      0.000707
     11.74206      3.18487     10.49042         0.000260     -0.003016     -0.004498
      8.10722      5.70387      0.58955        -0.002050      0.000151     -0.014218
      5.54530      7.83292      2.42916        -0.005427     -0.001672      0.004655
      6.76446      8.68210     12.79360         0.003305     -0.001307      0.004828
      9.67964     11.03554     12.59935         0.001108      0.001630     -0.006499
      4.67408      5.07951     12.33110         0.002588     -0.003207      0.004236
      8.14023      4.45119     11.21193        -0.000281     -0.000689      0.002263
      4.67253      3.15287      1.96652        -0.001479      0.000335      0.002103
      3.24479      0.27995      0.42405        -0.003586     -0.003538      0.001662
      1.93036      3.76990      5.04762        -0.006613     -0.006411     -0.003747
      8.25439      4.06014      7.11106        -0.000695     -0.005063     -0.006400
      8.20515      3.73074      3.42531         0.001952     -0.007872      0.004231
      1.85804      7.03780      2.43086         0.007286      0.004216     -0.004699
      5.96536      1.15654      4.68143         0.000981     -0.003635     -0.003280
      9.39393      0.51537      2.04511         0.004711     -0.002030     -0.001021
      9.47852     10.59506      5.84060         0.003760      0.001242      0.001002
      7.89475      7.33983      5.42071        -0.001183      0.004138     -0.016992
      6.61568      9.26359      7.92914        -0.001051     -0.000923      0.004968
      5.69942      1.86932     10.51394        -0.004259      0.003485      0.001166
      3.38736      1.46901      7.52813         0.004761      0.000809     -0.009269
      4.84008      4.76765      8.34190         0.002056      0.004113     -0.003808
      6.34067      6.76726     10.15651         0.001257      0.003858      0.001115
      4.88195      8.32918      0.29580        -0.012221     -0.000908     -0.001134
      9.24679      3.18312      5.31596         0.002538     -0.004310      0.007574
      4.06053      2.89116      9.23658         0.005142      0.005668     -0.000947
      7.40849      9.57920      5.73655        -0.004817     -0.002313      0.017789
      6.28444      3.56862     12.03988         0.006072     -0.001370      0.008123
      4.28927      9.10366      7.85776         0.002485     -0.016186     -0.002674
      9.07002      1.52710      9.26946         0.000367      0.001186     -0.000038
      7.47393      2.43496      0.04984         0.002778     -0.000163     -0.001133
      3.53194     10.24297     12.81884         0.004898     -0.000099      0.001764
      2.86386     10.18575      3.89934         0.004850      0.000870     -0.002236
     11.06847      5.86295      8.07444        -0.003056      0.004109     -0.008192
      5.35482      4.81135      4.94771         0.002063     -0.000505     -0.002121
     10.19987      7.76191     12.10865        -0.007417      0.006190     -0.000775
      7.58505      8.98747      2.35789        -0.009089      0.005772     -0.007558
      4.22581      4.88403      0.56917         0.006907      0.010339     -0.002859
      9.55627      7.22149      3.81952        -0.007996     -0.009606      0.024367
      1.32417      4.09191      1.88783         0.001751      0.005242      0.000197
 -----------------------------------------------------------------------------------
    total drift:                                0.005896     -0.001912      0.010514
